# Phonons of HfS3 in DFT: Ca2Hf3Se8S24

Calculated with VASP (r²SCAN+rVV10) and phonopy.

## The displacements

| Run | Atom | Displacement (Å) | Energy above the undisplaced cell (meV) | Restoring force over displacement (eV/Å²) | Electronic steps |
| --- | --- | --- | --- | --- | --- |
| 1 | S 1 | −0.0076 −0.0069 −0.0172 | 1.21 | 5.596 | 11 |
| 2 | S 1 | 0.0000 −0.0200 0.0000 | 1.05 | 5.281 | 11 |
| 3 | S 1 | −0.0189 −0.0066 −0.0000 | 3.93 | 17.505 | 11 |
| 4 | S 13 | −0.0076 −0.0069 −0.0172 | 2.14 | 10.774 | 11 |
| 5 | S 13 | 0.0000 −0.0200 0.0000 | 1.64 | 8.224 | 11 |
| 6 | S 13 | −0.0189 −0.0066 −0.0000 | 1.96 | 9.872 | 11 |
| 7 | S 25 | −0.0076 −0.0069 −0.0172 | 2.15 | 9.155 | 11 |
| 8 | S 25 | 0.0000 −0.0200 0.0000 | 1.09 | 5.430 | 11 |
| 9 | S 25 | −0.0189 −0.0066 −0.0000 | 3.87 | 17.620 | 11 |
| 10 | Hf 37 | −0.0076 −0.0069 −0.0172 | 2.91 | 14.914 | 11 |
| 11 | Hf 37 | 0.0000 −0.0200 0.0000 | 3.52 | 17.659 | 11 |
| 12 | Hf 37 | −0.0189 −0.0066 −0.0000 | 2.64 | 13.017 | 11 |
| 13 | S 1 | 0.0076 0.0069 0.0172 | 1.05 | 5.726 | 11 |
| 14 | S 1 | 0.0000 0.0200 0.0000 | 1.06 | 5.279 | 11 |
| 15 | S 1 | 0.0189 0.0066 0.0000 | 2.84 | 16.342 | 11 |
| 16 | S 13 | 0.0076 0.0069 0.0172 | 2.21 | 10.981 | 11 |
| 17 | S 13 | 0.0000 0.0200 0.0000 | 1.65 | 8.220 | 11 |
| 18 | S 13 | 0.0189 0.0066 0.0000 | 1.98 | 9.843 | 11 |
| 19 | S 25 | 0.0076 0.0069 0.0172 | 1.43 | 8.803 | 11 |
| 20 | S 25 | 0.0000 0.0200 0.0000 | 1.08 | 5.431 | 11 |
| 21 | S 25 | 0.0189 0.0066 0.0000 | 2.94 | 16.418 | 11 |
| 22 | Hf 37 | 0.0076 0.0069 0.0172 | 3.09 | 15.084 | 11 |
| 23 | Hf 37 | 0.0000 0.0200 0.0000 | 3.54 | 17.661 | 11 |
| 24 | Hf 37 | 0.0189 0.0066 0.0000 | 2.56 | 13.003 | 11 |

## The run that the report quotes

```
DAV:   5    -0.919138370785E+03    0.73366E-04   -0.65662E-03  4168   0.164E-01    0.204E+00
DAV:   6    -0.919138069320E+03    0.30147E-03   -0.12926E-03  4648   0.607E-02    0.136E-01
DAV:   7    -0.919138064894E+03    0.44259E-05   -0.11379E-04  3880   0.196E-02    0.119E-01
DAV:   8    -0.919138061132E+03    0.37614E-05   -0.86778E-06  3808   0.570E-03    0.122E-01
DAV:   9    -0.919138068672E+03   -0.75400E-05   -0.44991E-06  3296   0.382E-03    0.338E-02
DAV:  10    -0.919138065934E+03    0.27389E-05   -0.59523E-07  2496   0.173E-03    0.565E-03
DAV:  11    -0.919138066146E+03   -0.21220E-06   -0.13339E-07  2360   0.832E-04
   1 F= -.91913807E+03 E0= -.91913807E+03  d E =-.120771E-22
```

```
  FREE ENERGIE OF THE ION-ELECTRON SYSTEM (eV)
  ---------------------------------------------------
  free  energy   TOTEN  =      -919.13806615 eV

  energy  without entropy=     -919.13806615  energy(sigma->0) =     -919.13806615
 POSITION                                       TOTAL-FORCE (eV/Angst)
 -----------------------------------------------------------------------------------
     -2.80115    -11.69091     -2.93795         0.025960     -0.000628     -0.007294
     -2.80115     -4.49650     -2.93795         0.025468     -0.000190     -0.006264
     -2.80115     -8.09371     -2.93795         0.025177      0.000079     -0.006110
     -7.90606    -11.69091     -2.93803         0.024649     -0.000419     -0.005657
     -7.90606     -4.49650     -2.93803         0.024754      0.000136     -0.005616
     -7.90606     -8.09371     -2.93803         0.024970     -0.000207     -0.006041
    -11.34995     -6.29511     -5.96081        -0.029618      0.001464      0.005385
    -11.34995     -9.89231     -5.96081        -0.025125     -0.000186      0.006006
    -11.34995    -13.48952     -5.96081        -0.022847      0.001004      0.004728
     -6.24503    -13.48951     -5.96073        -0.304187      0.006595      0.003825
     -6.24503     -6.29511     -5.96073        -0.026270      0.001675      0.008001
     -6.24503     -9.89231     -5.96073        -0.027225     -0.000139      0.006491
     -1.27735     -2.69790     -0.47468         0.002829     -0.003835     -0.004057
     -1.27735     -6.29511     -0.47468         0.000870     -0.002561     -0.000367
     -1.27735     -9.89231     -0.47468        -0.002802      0.001490     -0.000111
     -6.38227     -2.69790     -0.47476        -0.000480     -0.000543     -0.001927
     -6.38227     -6.29511     -0.47476        -0.000793      0.000146     -0.001858
     -6.38227     -9.89231     -0.47476        -0.001205     -0.000326     -0.002081
    -12.87375    -15.28812     -8.42409        -0.003398     -0.005367      0.010849
    -12.87375     -8.09371     -8.42409        -0.000322      0.004772      0.007789
    -12.87375    -11.69091     -8.42409         0.000122      0.000364      0.001024
     -7.76883    -11.69091     -8.42401         0.001772      0.001438     -0.000646
     -7.76883    -15.28812     -8.42401        -0.000945     -0.001139     -0.002443
     -7.76883     -8.09371     -8.42401         0.000633      0.000056      0.000944
     -4.18659    -13.49616     -5.98626         0.381426      0.036886      0.054432
     -4.16773     -6.29511     -5.98626         0.022850     -0.005933      0.010780
     -4.16773     -9.89231     -5.98626         0.023546     -0.007481      0.012736
     -9.27264    -13.48952     -5.98634         0.014369      0.000019      0.012806
     -9.27264     -6.29511     -5.98634         0.014766     -0.000035      0.011261
     -9.27264     -9.89231     -5.98634         0.020584      0.000484      0.010714
     -9.98337     -4.49650     -2.91251        -0.020782     -0.000438     -0.010615
     -9.98337     -8.09371     -2.91251        -0.020062     -0.000729     -0.010567
     -9.98337    -11.69091     -2.91251        -0.020732     -0.000326     -0.010827
     -4.87846    -11.69091     -2.91243        -0.022116     -0.001443     -0.013394
     -4.87846     -4.49650     -2.91243        -0.021694     -0.000145     -0.012121
     -4.87846     -8.09371     -2.91243        -0.020495     -0.000385     -0.011033
    -10.32353    -15.28812     -7.52237         0.003551     -0.001330     -0.004127
    -10.32353     -8.09371     -7.52237         0.002408      0.001139     -0.004529
    -10.32353    -11.69091     -7.52237         0.002195     -0.001068     -0.004832
     -5.21861    -11.69091     -7.52229        -0.020195      0.013160     -0.024082
     -5.21861     -4.49650     -7.52229        -0.039631     -0.041426     -0.044697
     -5.21861     -8.09371     -7.52229         0.002670      0.003110     -0.006246
     -3.82757     -2.69790     -1.37640        -0.001440      0.001836      0.008322
     -3.82757     -6.29511     -1.37640        -0.002827     -0.001231      0.006558
     -3.82757     -9.89231     -1.37640        -0.002704      0.000786      0.008362
     -8.93249    -13.48952     -1.37648        -0.001456     -0.000092      0.005409
     -8.93249     -6.29511     -1.37648        -0.003417     -0.000798      0.005757
     -8.93249     -9.89231     -1.37648        -0.002800      0.001760      0.005361
 -----------------------------------------------------------------------------------
    total drift:                                0.000110     -0.000063     -0.000198
```

## Frequencies at the wave vectors that the supercell holds, in THz

(0.000, 0.500, 0.500): 1.88 1.96 2.07 2.19 3.34 3.40 4.43 4.49 4.54 4.66 6.30 6.33 7.02 7.03 7.52 7.63 8.09 8.12 8.97 8.98 10.19 10.23 16.02 16.15

(−0.333, 0.167, 0.167): 2.25 2.50 2.77 2.95 3.25 3.31 4.19 4.34 6.49 6.74 6.98 7.17 7.34 7.39 7.64 7.69 8.00 8.52 9.31 9.50 9.53 9.93 15.68 15.74

(−0.333, −0.333, −0.333): 2.46 2.83 3.00 3.14 4.00 4.06 4.34 4.42 6.77 6.95 6.98 7.03 7.45 7.50 7.62 7.68 7.89 8.12 9.41 9.44 9.72 10.05 15.81 15.86

Further known sources of error: the phonons' missing dipole–dipole term.
